# Thermoelectric transport: TlAgAs3AuO9, polymorph S49

The nominal charges in TlAgAs3AuO9 are Tl +1, Ag +1, As +5, Au +1 and O -2.

Seebeck coefficient from the bands alone at 300 K, by net doping, for S49 with a gap of 2.72 eV, in μV/K (VASP, r²SCAN without spin–orbit coupling; BoltzTraP2; ± is the largest change with a tenth of the k-points left out)
| State | Carriers | 10¹⁸ per cm³ | 10¹⁹ | 10²⁰ | 10¹⁹, with the rate following the density of states |
| --- | --- | --- | --- | --- | --- |
| S49 | holes (too heavy for band transport) | +679 | +480 ± 1 | +279 | +504 |
| S49 | electrons | −496 | −301 ± 1 | −123 | −249 |

No power factor or zT
Neither is given for holes and electrons, since their scattering wasn't calculated.
